# Powder patterns and thermal motion: LiAgH2O2, polymorph S33

DFT here is VASP in r²SCAN+rVV10.

The nominal charges in LiAgH2O2 are Li +1, Ag +1, H +1 and O -2.

Conventional cell of polymorph S33 at 300 K, from DFT's static cell and the learned potential's expansion by zero-point and thermal motion together
| Space group | a (Å) | b | c | α (°) | β | γ |
| --- | --- | --- | --- | --- | --- | --- |
| P1 | 5.681 | 7.111 | 12.099 | 89.6 | 89.0 | 73.8 |

Its highest X-ray peaks from 2θ = 3.1° to 70°, simulated for a wavelength of 1.5406 Å and lines 0.12° wide, each given by the reflection that adds the most at its top, and how far the learned potential's own cell would shift that
| h k l | d (Å) | 2θ (°) | Peak's height (highest = 100) | Shift in 2θ (°) |
| --- | --- | --- | --- | --- |
| 0 1 0 | 6.827 | 12.96 | 100 | 0.09 |
| 0 2 0 | 3.413 | 26.08 | 16 | 0.18 |
| 2 1 0 | 2.818 | 31.72 | 22 | −0.64 |
| 2 0 0 | 2.727 | 32.82 | 19 | −0.72 |
| 1 0 4 | 2.662 | 33.64 | 22 | −0.50 |
| 1 0 −4 | 2.628 | 34.09 | 21 | −0.38 |

Mean square displacements in S33 at 300 K, in the learned potential (Å²)
| H | Li | O | Ag |
| --- | --- | --- | --- |
| 0.0326 | 0.0165 | 0.0154 | 0.0151 |

Limits and warnings
Texture, absorption, anomalous scattering and diffuse scattering are left out.
In S33 48% of the rms force at 100 K isn't harmonic, so its values at that temperature and above are rough.
No separate long-range electric term is added to the phonons, so the splitting of longitudinal from transverse optical modes is missing at Γ and rough near it.
Ordinary hydrogen gives neutrons a large incoherent background, and the deuteride's strengths would differ.
